# A search for the first reaction for F1-1: Cs6KTlZn6Au4Cl24

Its self-consistent runs, the preliminary ones and those for corrections included. Energies and band edges depend on the cutoff and k-points, and different programs and functionals share no zero
| Program | Functional | Cutoff (eV) | Cell | Å³/atom | k-points | Energy (eV) | Pressure (GPa) | Largest force (eV/Å) |
| --- | --- | --- | --- | --- | --- | --- | --- | --- |
| VASP | r2scan+rvv10 (spin) | 500 | Zn2Cl4 | 25.103 | 9 | −48.35465 |  | 0.0383 |
| VASP | r2scan+rvv10 | 600 | Zn2Cl4 | 23.560 | 6 | −48.38717 | 0.018 | 0.0022 |
| VASP | r2scan+rvv10 | 600 | Zn2Cl4 | 23.560 | 24 | −48.38867 | 0.075 | 0.0025 |
| VASP | r2scan+rvv10 (spin) | 500 | Cs2Au2Cl6 | 30.196 | 5 | −198.73638 |  | 0.2678 |
| VASP | r2scan+rvv10 | 600 | Cs2Au2Cl6 | 29.580 | 5 | −198.77892 | −0.001 | 0.0015 |
| VASP | r2scan+rvv10 | 600 | Cs2Au2Cl6 | 29.580 | 13 | −198.85752 | −0.034 | 0.1180 |
| VASP | r2scan+rvv10 | 600 | Cs2Au2Cl6 | 29.580 | 12 | −198.86251 | −0.042 | 0.1348 |
| VASP | r2scan+rvv10 (spin) | 500 | Cs2Zn2Cl6 | 27.883 | 6 | −122.31096 |  | 0.0456 |
| VASP | r2scan+rvv10 | 600 | Cs2Zn2Cl6 | 26.626 | 6 | −122.35594 | −0.039 | 0.0017 |
| VASP | r2scan+rvv10 | 600 | Cs2Zn2Cl6 | 26.626 | 15 | −122.35712 | 0.038 | 0.0005 |
| VASP | r2scan+rvv10 (spin) | 500 | K8Zn4Cl16 | 28.764 | 5 | −245.38208 |  | 0.0529 |
| VASP | r2scan+rvv10 | 600 | K8Zn4Cl16 | 27.341 | 3 | −245.51656 | 0.041 | 0.0111 |
| VASP | r2scan+rvv10 | 600 | K8Zn4Cl16 | 27.341 | 12 | −245.51984 | 0.087 | 0.0106 |
| VASP | r2scan+rvv10 (spin) | 500 | Zn2Tl4Cl8 | 29.852 | 8 | −291.70946 |  | 0.0364 |
| VASP | r2scan+rvv10 | 600 | Zn2Tl4Cl8 | 27.690 | 6 | −291.87777 | 0.032 | 0.0047 |
| VASP | r2scan+rvv10 | 600 | Zn2Tl4Cl8 | 27.720 | 6 | −291.87787 | −0.008 | 0.0012 |
| VASP | r2scan+rvv10 | 600 | Zn2Tl4Cl8 | 27.720 | 22 | −291.87077 | 0.061 | 0.0032 |
| VASP | r2scan+rvv10 | 600 | O1H2 | 650.000 | 1 | −15.06425 | −0.002 | 0.0013 |
| VASP | r2scan+rvv10 | 600 | O1H2 | 650.000 | 1 | −15.06426 | −0.002 | 0.0012 |
| VASP | r2scan+rvv10 (spin) | 500 | H24O12 | 7.553 | 6 | −189.25167 |  | 0.1471 |
| VASP | r2scan+rvv10 | 600 | H24O12 | 7.623 | 6 | −189.36414 | 0.038 | 0.0126 |
| VASP | r2scan+rvv10 | 600 | H24O12 | 7.623 | 16 | −189.36403 | −0.232 | 0.0126 |
| VASP | r2scan+rvv10 (spin) | 500 | H24O12 | 7.799 | 6 | −189.14530 |  | 0.1302 |
| VASP | r2scan+rvv10 | 600 | H24O12 | 7.701 | 6 | −189.29033 | 0.054 | 0.0072 |
| VASP | r2scan+rvv10 | 600 | H24O12 | 7.701 | 18 | −189.29000 | −0.189 | 0.0077 |
| VASP | r2scan+rvv10 (spin) | 500 | H8O4 | 6.227 | 12 | −63.04217 |  | 0.1829 |
| VASP | r2scan+rvv10 | 600 | H8O4 | 6.065 | 12 | −63.09342 | 0.128 | 0.0228 |
| VASP | r2scan+rvv10 | 600 | H8O4 | 6.065 | 40 | −63.09322 | −0.156 | 0.0229 |
| VASP | r2scan+rvv10 (spin) | 500 | Cs8Zn4Cl16 | 33.566 | 5 | −392.45512 |  | 0.0260 |
| VASP | r2scan+rvv10 | 600 | Cs8Zn4Cl16 | 32.041 | 3 | −392.57653 | 0.023 | 0.0151 |
| VASP | r2scan+rvv10 | 600 | Cs8Zn4Cl16 | 32.041 | 10 | −392.57868 | 0.035 | 0.0139 |
| VASP | r2scan+rvv10 (spin) | 500 | Zn4H24Cl8O12 | 13.133 | 5 | −285.93517 |  | 0.4181 |
| VASP | r2scan+rvv10 | 600 | Zn4H24Cl8O12 | 11.724 | 5 | −286.43477 | 0.006 | 0.0325 |
| VASP | r2scan+rvv10 | 600 | Zn4H24Cl8O12 | 11.740 | 5 | −286.43611 | 0.009 | 0.0119 |
| VASP | r2scan+rvv10 | 600 | Zn4H24Cl8O12 | 11.740 | 21 | −286.43731 | −0.063 | 0.0115 |
| VASP | r2scan+rvv10 (spin) | 500 | Cl6Cs2Zn2 | 32.092 | 9 | −122.23670 |  | 0.1565 |
| VASP | r2scan+rvv10 | 600 | Cl6Cs2Zn2 | 29.975 | 6 | −122.31059 | −0.002 | 0.0061 |
| VASP | r2scan+rvv10 | 600 | Cl6Cs2Zn2 | 29.837 | 6 | −122.31795 | 0.007 | 0.0010 |
| VASP | r2scan+rvv10 | 600 | Cl6Cs2Zn2 | 29.837 | 24 | −122.31903 | 0.075 | 0.0007 |
| VASP | r2scan+rvv10 (spin) | 500 | Cs2K4Zn2Cl10 | 29.426 | 5 | −196.56550 |  | 0.0195 |
| VASP | r2scan+rvv10 | 600 | Cs2K4Zn2Cl10 | 28.362 | 4 | −196.63005 | 0.003 | 0.0016 |
| VASP | r2scan+rvv10 | 600 | Cs2K4Zn2Cl10 | 28.362 | 12 | −196.63090 | 0.043 | 0.0015 |
| VASP | r2scan+rvv10 (spin) | 500 | Tl2Cs2Zn2Cl8 | 32.236 | 6 | −243.94212 |  | 0.0285 |
| VASP | r2scan+rvv10 | 600 | Tl2Cs2Zn2Cl8 | 29.574 | 6 | −244.16564 | 0.020 | 0.0246 |
| VASP | r2scan+rvv10 | 600 | Tl2Cs2Zn2Cl8 | 29.634 | 6 | −244.16779 | 0.001 | 0.0035 |
| VASP | r2scan+rvv10 | 600 | Tl2Cs2Zn2Cl8 | 29.634 | 22 | −244.16317 | 0.068 | 0.0036 |
| VASP | r2scan+rvv10 (spin) | 500 | K2Zn2Cl6 | 27.327 | 9 | −85.52619 |  | 0.0597 |
| VASP | r2scan+rvv10 | 600 | K2Zn2Cl6 | 26.122 | 6 | −85.56826 | 0.021 | 0.0061 |
| VASP | r2scan+rvv10 | 600 | K2Zn2Cl6 | 26.122 | 27 | −85.57355 | 0.075 | 0.0094 |
| VASP | r2scan+rvv10 (spin) | 500 | Cs2Tl4Zn2Cl10 | 30.091 | 5 | −365.74367 |  | 0.0402 |
| VASP | r2scan+rvv10 | 600 | Cs2Tl4Zn2Cl10 | 28.885 | 4 | −365.81607 | 0.022 | 0.0128 |
| VASP | r2scan+rvv10 | 600 | Cs2Tl4Zn2Cl10 | 28.885 | 12 | −365.82153 | 0.057 | 0.0120 |
